# A pull to the peak of the stress for S2: Pd2SCl6

Its self-consistent runs, the preliminary ones and those for corrections included. Energies and band edges depend on the cutoff and k-points, and different programs and functionals share no zero. A gap that is reported also takes in k-points off these meshes
| Program | Functional | Cutoff (eV) | Cell | Å³/atom | k-points | Energy (eV) | Band edges on its mesh (eV) | Pressure (GPa) | Largest force (eV/Å) |
| --- | --- | --- | --- | --- | --- | --- | --- | --- | --- |
| Our DFT code | r2scan+rvv10 | 500 | Pd4S2Cl12 | 24.728 | 14 | −42750.62428 | 3.8570 5.2011 | 0.000 | 0.0007 |
| Our DFT code | r2scan+rvv10 | 500 | Pd4S2Cl12 | 24.728 | 51 | −42750.62453 | 3.8478 5.1985 | 0.000 | 0.0014 |
| Our DFT code | r2scan+rvv10 | 500 | Pd4S2Cl12 | 24.836 | 19 | −42750.62067 | 3.8087 5.1388 | −0.062 | 0.0009 |
| Our DFT code | r2scan+rvv10 | 500 | Pd4S2Cl12 | 25.085 | 19 | −42750.61875 | 3.6892 5.0384 | −0.169 | 0.0012 |
| Our DFT code | r2scan+rvv10 | 500 | Pd4S2Cl12 | 25.085 | 19 | −42750.61870 | 3.6903 5.0318 | −0.184 | 0.0012 |
| Our DFT code | r2scan+rvv10 | 500 | Pd4S2Cl12 | 24.834 | 19 | −42750.61865 | 3.8447 5.1405 | −0.026 | 0.0017 |
| Our DFT code | r2scan+rvv10 | 500 | Pd4S2Cl12 | 24.834 | 19 | −42750.61866 | 3.7986 5.1290 | −0.069 | 0.0008 |
| Our DFT code | r2scan+rvv10 | 500 | Pd4S2Cl12 | 24.834 | 19 | −42750.61874 | 3.8087 5.1427 | −0.064 | 0.0007 |
| Our DFT code | r2scan+rvv10 | 500 | Pd4S2Cl12 | 24.892 | 19 | −42750.62100 | 3.7884 5.1141 | −0.084 | 0.0009 |
| Our DFT code | r2scan+rvv10 | 500 | Pd4S2Cl12 | 25.373 | 19 | −42750.57352 | 3.5978 4.8578 | −0.284 | 0.0007 |
| Our DFT code | r2scan+rvv10 | 500 | Pd4S2Cl12 | 25.386 | 19 | −42750.57374 | 3.5890 4.8529 | −0.287 | 0.0017 |
| Our DFT code | r2scan+rvv10 | 500 | Pd4S2Cl12 | 26.014 | 19 | −42750.44755 | 3.3575 4.4857 | −0.478 | 0.0015 |
| Our DFT code | r2scan+rvv10 | 500 | Pd4S2Cl12 | 26.008 | 19 | −42750.44862 | 3.3567 4.4850 | −0.478 | 0.0006 |
| Our DFT code | r2scan+rvv10 | 500 | Pd4S2Cl12 | 25.992 | 19 | −42750.44883 | 3.3627 4.4900 | −0.472 | 0.0012 |
| Our DFT code | r2scan+rvv10 | 500 | Pd4S2Cl12 | 26.554 | 19 | −42750.29734 | 3.1351 4.1420 | −0.826 | 0.0008 |
| Our DFT code | r2scan+rvv10 | 500 | Pd4S2Cl12 | 25.685 | 19 | −42750.35089 | 3.4344 4.4630 | −0.679 | 0.0017 |
| Our DFT code | r2scan+rvv10 | 500 | Pd4S2Cl12 | 24.869 | 19 | −42750.38151 | 3.7644 4.7890 | −0.439 | 0.0017 |
| Our DFT code | r2scan+rvv10 | 500 | Pd4S2Cl12 | 24.485 | 19 | −42750.38006 | 3.9330 4.9588 | −0.220 | 0.0018 |
| Our DFT code | r2scan+rvv10 | 500 | Pd4S2Cl12 | 24.776 | 19 | −42750.38651 | 3.7844 4.8280 | −0.410 | 0.0007 |
| Our DFT code | r2scan+rvv10 | 500 | Pd4S2Cl12 | 24.773 | 19 | −42750.38809 | 3.7675 4.8285 | −0.427 | 0.0017 |
| Our DFT code | r2scan+rvv10 | 500 | Pd4S2Cl12 | 24.722 | 19 | −42750.39621 | 3.7315 4.8522 | −0.458 | 0.0019 |
| Our DFT code | r2scan+rvv10 | 500 | Pd4S2Cl12 | 24.639 | 19 | −42750.41067 | 3.7460 4.8973 | −0.469 | 0.0018 |
| Our DFT code | r2scan+rvv10 | 500 | Pd4S2Cl12 | 24.521 | 19 | −42750.42194 | 3.7929 4.9582 | −0.413 | 0.0017 |
| Our DFT code | r2scan+rvv10 | 500 | Pd4S2Cl12 | 24.576 | 19 | −42750.42293 | 3.7637 4.9334 | −0.445 | 0.0007 |
| Our DFT code | r2scan+rvv10 | 500 | Pd4S2Cl12 | 24.580 | 19 | −42750.42380 | 3.7604 4.9307 | −0.454 | 0.0013 |
| Our DFT code | r2scan+rvv10 | 500 | Pd4S2Cl12 | 25.695 | 19 | −42750.51827 | 3.4702 4.6717 | −0.384 | 0.0010 |
| Our DFT code | r2scan+rvv10 | 500 | Pd4S2Cl12 | 25.715 | 19 | −42750.51829 | 3.4632 4.6646 | −0.391 | 0.0019 |
| Our DFT code | r2scan+rvv10 | 500 | Pd4S2Cl12 | 25.371 | 19 | −42750.42754 | 3.3892 4.6528 | −0.685 | 0.0020 |
| Our DFT code | r2scan+rvv10 | 500 | Pd4S2Cl12 | 24.596 | 19 | −42750.46152 | 3.7783 4.9790 | −0.367 | 0.0005 |
| Our DFT code | r2scan+rvv10 | 500 | Pd4S2Cl12 | 24.136 | 19 | −42750.47143 | 4.0064 5.1957 | −0.114 | 0.0011 |
| Our DFT code | r2scan+rvv10 | 500 | Pd4S2Cl12 | 24.070 | 19 | −42750.47308 | 4.0355 5.2352 | −0.059 | 0.0008 |
| Our DFT code | r2scan+rvv10 | 500 | Pd4S2Cl12 | 24.574 | 19 | −42750.48290 | 3.7663 4.9940 | −0.407 | 0.0017 |
| Our DFT code | r2scan+rvv10 | 500 | Pd4S2Cl12 | 24.468 | 19 | −42750.48398 | 3.8213 5.0406 | −0.347 | 0.0016 |
| Our DFT code | r2scan+rvv10 | 500 | Pd4S2Cl12 | 25.855 | 19 | −42750.48511 | 3.4114 4.5769 | −0.429 | 0.0008 |
| Our DFT code | r2scan+rvv10 | 500 | Pd4S2Cl12 | 26.127 | 19 | −42750.41102 | 3.3091 4.4167 | −0.635 | 0.0008 |
| Our DFT code | r2scan+rvv10 | 500 | Pd4S2Cl12 | 25.599 | 19 | −42750.43844 | 3.4718 4.6120 | −0.558 | 0.0008 |
| Our DFT code | r2scan+rvv10 | 500 | Pd4S2Cl12 | 24.773 | 19 | −42750.46296 | 3.7976 4.9311 | −0.286 | 0.0019 |
| Our DFT code | r2scan+rvv10 | 500 | Pd4S2Cl12 | 24.586 | 19 | −42750.46474 | 3.8383 5.0128 | −0.214 | 0.0005 |
| Our DFT code | r2scan+rvv10 | 500 | Pd4S2Cl12 | 24.601 | 19 | −42750.47252 | 3.7982 5.0027 | −0.274 | 0.0007 |
| Our DFT code | r2scan+rvv10 | 500 | Pd4S2Cl12 | 24.485 | 19 | −42750.48359 | 3.8260 5.0570 | −0.267 | 0.0007 |
| Our DFT code | r2scan+rvv10 | 500 | Pd4S2Cl12 | 24.337 | 19 | −42750.49107 | 3.8917 5.1324 | −0.189 | 0.0023 |
| Our DFT code | r2scan+rvv10 | 500 | Pd4S2Cl12 | 24.338 | 19 | −42750.49573 | 3.8885 5.1293 | −0.191 | 0.0007 |
| Our DFT code | r2scan+rvv10 | 500 | Pd4S2Cl12 | 24.495 | 19 | −42750.50717 | 3.8094 5.0533 | −0.335 | 0.0015 |
| Our DFT code | r2scan+rvv10 | 500 | Pd4S2Cl12 | 24.379 | 19 | −42750.50775 | 3.8683 5.1073 | −0.267 | 0.0017 |
| Our DFT code | r2scan+rvv10 | 500 | Pd4S2Cl12 | 24.406 | 19 | −42750.50778 | 3.8544 5.0957 | −0.282 | 0.0014 |
